# Thermoelectric transport: CuBPbBr7, polymorph S11

The nominal charges in CuBPbBr7 are Cu +2, B +3, Pb +2 and Br -1.

Seebeck coefficient from the bands alone at 300 K, by net doping, for S11 with a gap of 1.04 eV, in μV/K (VASP, r²SCAN+U without spin–orbit coupling; BoltzTraP2; ± is the largest change with a tenth of the k-points left out)
| State | Carriers | 10¹⁸ per cm³ | 10¹⁹ | 10²⁰ | 10¹⁹, with the rate following the density of states |
| --- | --- | --- | --- | --- | --- |
| S11 | holes | +541 | +342 ± 3 | +144 | +338 |
| S11 | electrons | −654 | −456 ± 1 | −255 | −483 |

Spins
U − J is 3.1 eV on Cu d, as fixed by matching HSE06's moment in this compound. The moments were started parallel, as in the lowest of the calculated orders that fit this cell, and the cell ended with 2.0 μB. That state is kept at every temperature. That parts the two spins' edges by 140 meV for holes and over 1.2 eV for electrons. Once heat disorders the moments both spins would count alike, which can double a band's effective density of states and add up to (k/e) ln 2 to the size of its Seebeck coefficient.

No power factor or zT
Neither is given for holes and electrons, since their scattering wasn't calculated.
